# Powder patterns and thermal motion: MnAsTe4F, polymorph S6

DFT here is VASP in r²SCAN+rVV10.

The nominal charges in MnAsTe4F are Mn +4, As +5, Te -2 and F -1.

Conventional cell of polymorph S6 at 300 K, from DFT's static cell and the learned potential's expansion by zero-point and thermal motion together
| Space group | a (Å) | b | c | α (°) | β | γ |
| --- | --- | --- | --- | --- | --- | --- |
| P1 | 4.146 | 13.670 | 20.621 | 105.3 | 90.4 | 89.2 |

Its highest X-ray peaks from 2θ = 3.1° to 70°, simulated for a wavelength of 1.5406 Å and lines 0.12° wide, each given by the reflection that adds the most at its top, and how far the learned potential's own cell would shift that
| h k l | d (Å) | 2θ (°) | Peak's height (highest = 100) | Shift in 2θ (°) |
| --- | --- | --- | --- | --- |
| 0 3 0 | 4.395 | 20.19 | 40 | 0.21 |
| 0 3 3 | 3.285 | 27.12 | 39 | 0.45 |
| 0 2 5 | 3.067 | 29.10 | 67 | 0.47 |
| 1 1 −5 | 2.934 | 30.44 | 100 | 0.12 |
| 1 −1 5 | 2.911 | 30.69 | 91 | 0.21 |
| 2 0 0 | 2.073 | 43.63 | 54 | 0.25 |

Mean square displacements in S6 at 300 K, in the learned potential (Å²)
| F | Mn | As | Te |
| --- | --- | --- | --- |
| 0.0158 | 0.0156 | 0.0232 | 0.0158 |

Limits and warnings
Texture, absorption, anomalous scattering and diffuse scattering are left out.
The neutron pattern is the nuclei's alone, with no magnetic lines.
With the force constants interpolated between the supercell's own wave vectors, S6 has imaginary modes down to 0.38i THz, which are left out of any sum that meets them. At q = (−1/2, 0, −1/2) in the conventional cell's reciprocal axes, interpolation gives 0.38i THz, and a supercell that holds that wave vector gives 0.07i THz. That is too slight to show an instability. False softness tends to overstate the atoms' thermal motion, and makes other values that hang on the lowest modes less sure.
In S6 49% of the rms force at 600 K isn't harmonic, so its values at that temperature and above are rough.
For Mn in S6 40% of the rms force isn't harmonic at 300 K, so that element's motion is rough from there.
No separate long-range electric term is added to the phonons, so the splitting of longitudinal from transverse optical modes is missing at Γ and rough near it.
Fluorescence from Mn would raise the background at this wavelength (copper Kα₁).
